# A search for the first reaction for S10: Rb9Ca5Sn4H27

Its self-consistent runs, the preliminary ones and those for corrections included. Energies and band edges depend on the cutoff and k-points, and different programs and functionals share no zero
| Program | Functional | Cutoff (eV) | Cell | Å³/atom | k-points | Energy (eV) | Pressure (GPa) | Largest force (eV/Å) |
| --- | --- | --- | --- | --- | --- | --- | --- | --- |
| VASP | r2scan+rvv10 (spin) | 500 | H2 | 11.780 | 30 | −6.81535 |  | 0.0908 |
| VASP | r2scan+rvv10 | 600 | H2 | 12.342 | 18 | −6.82594 | −0.005 | 0.0026 |
| VASP | r2scan+rvv10 | 600 | H2 | 92.853 | 18 | −6.81724 | 0.263 | 0.1970 |
| VASP | r2scan+rvv10 | 600 | H2 | 10.020 | 6 | −6.82759 | 0.105 | 0.0569 |
| VASP | r2scan+rvv10 | 600 | H2 | 15.795 | 22 | −6.82385 | 0.030 | 0.0083 |
| VASP | r2scan+rvv10 | 600 | H2 | 11.696 | 18 | −6.82570 | −0.004 | 0.0037 |
| VASP | r2scan+rvv10 (spin) | 500 | Ca4H8 | 11.866 | 12 | −82.35192 |  | 0.0374 |
| VASP | r2scan+rvv10 | 600 | Ca4H8 | 11.652 | 10 | −82.40991 | 0.017 | 0.0058 |
| VASP | r2scan+rvv10 | 600 | Ca4H8 | 11.652 | 36 | −82.40979 | −0.109 | 0.0057 |
| VASP | r2scan+rvv10 (spin) | 500 | Rb1H1 | 27.110 | 10 | −19.82730 |  | 0.0000 |
| VASP | r2scan+rvv10 | 600 | Rb1H1 | 26.405 | 8 | −19.82993 | 0.004 | 0.0000 |
| VASP | r2scan+rvv10 | 600 | Rb1H1 | 26.405 | 20 | −19.83082 | −0.021 | 0.0000 |
| VASP | r2scan+rvv10 (spin) | 500 | Rb2Sn2H2 | 30.813 | 11 | −88.75817 |  | 0.1620 |
| VASP | r2scan+rvv10 | 600 | Rb2Sn2H2 | 29.780 | 11 | −88.78996 | 0.002 | 0.0049 |
| VASP | r2scan+rvv10 | 600 | Rb2Sn2H2 | 29.780 | 40 | −88.83087 | −0.031 | 0.0279 |
| VASP | r2scan+rvv10 (spin) | 500 | H4 | 13.946 | 24 | −13.63070 |  | 0.0919 |
| VASP | r2scan+rvv10 | 600 | H4 | 11.518 | 16 | −13.65658 | 0.007 | 0.0061 |
| VASP | r2scan+rvv10 | 600 | H4 | 12.527 | 18 | −13.65718 | −0.003 | 0.0024 |
| VASP | r2scan+rvv10 | 600 | H4 | 12.527 | 80 | −13.65719 | −0.222 | 0.0023 |
| VASP | r2scan+rvv10 (spin) | 500 | Ca4H8 | 11.753 | 12 | −82.35565 |  | 0.0191 |
| VASP | r2scan+rvv10 | 600 | Ca4H8 | 11.653 | 10 | −82.40996 | −0.007 | 0.0045 |
| VASP | r2scan+rvv10 | 600 | Ca4H8 | 11.653 | 36 | −82.40974 | −0.120 | 0.0043 |
| VASP | r2scan+rvv10 | 600 | O1H2 | 650.000 | 1 | −15.06426 | −0.002 | 0.0012 |
| VASP | r2scan+rvv10 | 600 | O1H2 | 650.000 | 1 | −15.06427 | −0.002 | 0.0012 |
| VASP | r2scan+rvv10 (spin) | 500 | H24O12 | 7.553 | 6 | −189.25167 |  | 0.1471 |
| VASP | r2scan+rvv10 | 600 | H24O12 | 7.623 | 6 | −189.36404 | 0.038 | 0.0119 |
| VASP | r2scan+rvv10 | 600 | H24O12 | 7.623 | 16 | −189.36406 | −0.232 | 0.0119 |
| VASP | r2scan+rvv10 (spin) | 500 | H24O12 | 7.799 | 6 | −189.14530 |  | 0.1302 |
| VASP | r2scan+rvv10 | 600 | H24O12 | 7.701 | 6 | −189.29031 | 0.011 | 0.0062 |
| VASP | r2scan+rvv10 | 600 | H24O12 | 7.701 | 18 | −189.29003 | −0.193 | 0.0065 |
| VASP | r2scan+rvv10 (spin) | 500 | H8O4 | 6.227 | 12 | −63.04217 |  | 0.1829 |
| VASP | r2scan+rvv10 | 600 | H8O4 | 6.065 | 12 | −63.09342 | 0.128 | 0.0228 |
| VASP | r2scan+rvv10 | 600 | H8O4 | 6.065 | 40 | −63.09322 | −0.156 | 0.0229 |
| VASP | r2scan+rvv10 (spin) | 500 | Ca1O1 | 13.799 | 16 | −24.02246 |  | 0.0000 |
| VASP | r2scan+rvv10 | 600 | Ca1O1 | 13.624 | 10 | −24.03012 | 0.025 | 0.0000 |
| VASP | r2scan+rvv10 | 600 | Ca1O1 | 13.624 | 35 | −24.03063 | 0.027 | 0.0000 |
| VASP | r2scan+rvv10 (spin) | 500 | Rb16Sn16 | 42.200 | 3 | −654.99386 |  | 0.0472 |
| VASP | r2scan+rvv10 | 600 | Rb16Sn16 | 41.201 | 3 | −654.89719 | −0.029 | 0.0085 |
| VASP | r2scan+rvv10 | 600 | Rb16Sn16 | 41.201 | 5 | −655.07692 | −0.013 | 0.0304 |
